# Phonons of LiGaI4 in DFT: LiGaPdI4

Calculated with VASP (r²SCAN+rVV10) and phonopy.

## The displacements

| Run | Atom | Displacement (Å) | Energy above the undisplaced cell (meV) | Restoring force over displacement (eV/Å²) | Electronic steps |
| --- | --- | --- | --- | --- | --- |
| 1 | Li 1 | 0.0000 −0.0200 0.0000 | 0.23 | 0.216 | 19 |
| 2 | Li 1 | −0.0200 0.0000 0.0000 | 0.22 | -0.034 | 40 |
| 3 | Li 1 | 0.0009 0.0000 −0.0200 | 0.23 | 0.374 | 19 |
| 4 | Ga 5 | 0.0000 −0.0200 0.0000 | 1.59 | 7.737 | 13 |
| 5 | Ga 5 | −0.0200 0.0000 0.0000 | 1.92 | 9.342 | 13 |
| 6 | Ga 5 | 0.0009 0.0000 −0.0200 | 1.98 | 9.823 | 23 |
| 7 | I 9 | 0.0000 −0.0200 0.0000 | 0.57 | 2.602 | 19 |
| 8 | I 9 | −0.0200 0.0000 0.0000 | 0.94 | 4.690 | 19 |
| 9 | I 9 | 0.0009 0.0000 −0.0200 | 0.69 | 3.209 | 19 |
| 10 | I 10 | 0.0000 −0.0200 0.0000 | 0.65 | 3.412 | 19 |
| 11 | I 10 | −0.0200 0.0000 0.0000 | 0.35 | 1.590 | 19 |
| 12 | I 10 | 0.0009 0.0000 −0.0200 | 1.38 | 6.860 | 13 |
| 13 | I 11 | 0.0000 −0.0200 0.0000 | 1.53 | 7.487 | 19 |
| 14 | I 11 | −0.0200 0.0000 0.0000 | 0.48 | 2.262 | 19 |
| 15 | I 11 | 0.0009 0.0000 −0.0200 | 0.40 | 1.780 | 19 |
| 16 | I 14 | 0.0000 −0.0200 0.0000 | 0.35 | 1.585 | 19 |
| 17 | I 14 | −0.0200 0.0000 0.0000 | 1.38 | 6.594 | 25 |
| 18 | I 14 | 0.0009 0.0000 −0.0200 | 0.69 | 3.511 | 22 |
| 19 | Li 1 | 0.0000 0.0200 0.0000 | 0.28 | 1.649 | 19 |
| 20 | Li 1 | 0.0200 0.0000 −0.0000 | 0.09 | 1.901 | 40 |
| 21 | Li 1 | −0.0009 0.0000 0.0200 | 0.26 | 1.383 | 19 |
| 22 | Ga 5 | 0.0000 0.0200 0.0000 | 1.60 | 7.859 | 19 |
| 23 | Ga 5 | 0.0200 0.0000 −0.0000 | 1.83 | 9.319 | 19 |
| 24 | Ga 5 | −0.0009 0.0000 0.0200 | 2.04 | 10.255 | 19 |
| 25 | I 9 | 0.0000 0.0200 0.0000 | 0.47 | 2.573 | 19 |
| 26 | I 9 | 0.0200 0.0000 −0.0000 | 0.98 | 4.874 | 19 |
| 27 | I 9 | −0.0009 0.0000 0.0200 | 0.60 | 3.190 | 19 |
| 28 | I 10 | 0.0000 0.0200 0.0000 | 0.74 | 3.467 | 25 |
| 29 | I 10 | 0.0200 0.0000 −0.0000 | 0.30 | 1.617 | 19 |
| 30 | I 10 | −0.0009 0.0000 0.0200 | 1.49 | 7.288 | 19 |
| 31 | I 11 | 0.0000 0.0200 0.0000 | 1.38 | 7.045 | 19 |
| 32 | I 11 | 0.0200 0.0000 −0.0000 | 0.44 | 2.301 | 19 |
| 33 | I 11 | −0.0009 0.0000 0.0200 | 0.33 | 1.823 | 19 |
| 34 | I 14 | 0.0000 0.0200 0.0000 | 0.28 | 1.578 | 19 |
| 35 | I 14 | 0.0200 0.0000 −0.0000 | 1.21 | 6.292 | 19 |
| 36 | I 14 | −0.0009 0.0000 0.0200 | 0.73 | 3.485 | 24 |

## The run that the report quotes

```
DAV:  13    -0.469902039886E+03   -0.11443E-04   -0.22427E-06   888   0.545E-03    0.596E-02
DAV:  14    -0.469902060719E+03   -0.20833E-04   -0.69823E-07   704   0.433E-03    0.358E-02
DAV:  15    -0.469902070879E+03   -0.10160E-04   -0.29249E-07   688   0.277E-03    0.255E-02
DAV:  16    -0.469902082134E+03   -0.11255E-04   -0.15512E-07   664   0.300E-03    0.135E-02
DAV:  17    -0.469902110980E+03   -0.28845E-04   -0.42958E-07   712   0.278E-03    0.207E-02
DAV:  18    -0.469902097027E+03    0.13952E-04   -0.22987E-07   648   0.222E-03    0.724E-03
DAV:  19    -0.469902097383E+03   -0.35522E-06   -0.72689E-08   640   0.160E-03
   1 F= -.46990210E+03 E0= -.46990210E+03  d E =-.231607E-37
```

```
  FREE ENERGIE OF THE ION-ELECTRON SYSTEM (eV)
  ---------------------------------------------------
  free  energy   TOTEN  =      -469.90209738 eV

  energy  without entropy=     -469.90209738  energy(sigma->0) =     -469.90209738
 POSITION                                       TOTAL-FORCE (eV/Angst)
 -----------------------------------------------------------------------------------
     -4.95560     -0.04767     -5.54169         0.018440      0.009152      0.012270
     -2.75722     -3.73108     -1.79362        -0.013710      0.001941     -0.004114
     -4.61214     -3.63574    -12.88283         0.013762     -0.001538      0.010859
     -2.41376     -7.31915     -9.13475        -0.010567     -0.009679     -0.014158
     -6.01089     -1.29010     -8.76595        -0.008230      0.009058     -0.206062
     -1.01595     -4.97351    -13.23166        -0.002235     -0.000815      0.006046
     -6.35342     -2.39331     -1.44479         0.002064      0.001671      0.007318
     -1.35941     -6.07672     -5.89052        -0.004341      0.003872     -0.004671
     -3.30538     -4.94483     -4.60195        -0.000261      0.002753      0.002380
     -1.46997     -6.10984     -0.82059         0.001899     -0.003387     -0.004014
     -5.15830     -6.25183     -8.33224         0.004138      0.018458      0.012815
     -1.12651     -4.94040     -8.16173         0.002148      0.003541      0.002051
     -6.24286     -2.42643     -6.51472        -0.015985     -0.059269      0.112993
     -6.95686     -5.04110    -11.81734         0.000525      0.001211     -0.002620
     -0.06904     -1.35768    -10.20025         0.051591      0.005503      0.048401
     -0.41250     -2.32573     -2.85911        -0.002399     -0.000919     -0.001952
     -2.21107     -1.11499     -6.34420         0.000007     -0.005186      0.000366
     -5.50176     -4.79840     -0.99111        -0.000413     -0.003353     -0.000576
     -7.30032     -6.00914     -4.47620         0.003599     -0.001759     -0.000174
     -2.96192     -6.10541    -11.94308         0.000638     -0.002641     -0.000474
     -4.06398     -2.42200    -10.07450        -0.039518      0.022037      0.032103
     -1.86761     -2.56842    -13.68534         0.000509      0.003746     -0.002293
     -5.89939     -1.25699    -13.85586        -0.002195      0.001761     -0.001689
     -4.40744     -1.26141     -2.73336         0.000532      0.003842     -0.004806
 -----------------------------------------------------------------------------------
    total drift:                                0.000231     -0.000366     -0.000443
```

## Frequencies at the wave vectors that the supercell holds, in THz

It holds only Γ, whose frequencies are printed in the report. These are from before the later check of the soft modes' tests.

Further known sources of error: the form of the fit or interpolation; the PAW files or their frozen cores.
